# A search for the first reaction for F1-1: CoRe6Au

Its self-consistent runs, the preliminary ones and those for corrections included. Energies and band edges depend on the cutoff and k-points, and different programs and functionals share no zero
| Program | Functional | Cutoff (eV) | Cell | Å³/atom | k-points | Energy (eV) | Pressure (GPa) | Largest force (eV/Å) |
| --- | --- | --- | --- | --- | --- | --- | --- | --- |
| VASP | r2scan+rvv10 (spin) | 500 | Co2Re6 | 13.645 | 12 | −350.87484 |  | 0.1345 |
| VASP | r2scan+rvv10 (spin) | 600 | Co2Re6 | 13.424 | 12 | −351.04934 | −0.099 | 0.0003 |
| VASP | r2scan+rvv10 | 500 | Co2Re6 | 13.424 | 35 | −350.93971 |  | 0.0407 |
| VASP | r2scan+rvv10 (spin) | 500 | Co2Re6 | 13.424 | 35 | −350.93971 |  | 0.0325 |
| VASP | r2scan+rvv10 (spin) | 500 | Co2Re6 | 13.424 | 35 | −350.93977 |  | 0.0294 |
| VASP | r2scan+rvv10 (spin) | 500 | Co2Re6 | 13.424 | 35 | −350.93970 |  | 0.0362 |
| VASP | r2scan+rvv10 (spin) | 500 | Co4Re12 | 13.424 | 46 | −701.87862 |  | 0.0332 |
| VASP | r2scan+rvv10 (spin) | 600 | Co2Re6 | 13.424 | 50 | −351.08145 | −0.298 | 0.0202 |
| VASP | r2scan+rvv10 (spin) | 600 | Co2Re6 | 13.424 | 50 | −351.08145 | −0.238 | 0.0220 |
| VASP | r2scan+rvv10 | 600 | S1H2 | 650.000 | 1 | −14.82476 | −0.001 | 0.0001 |
| VASP | r2scan+rvv10 | 600 | S1H2 | 650.000 | 1 | −14.82476 | −0.001 | 0.0002 |
| VASP | r2scan+rvv10 (spin) | 500 | H16S8 | 15.047 | 6 | −121.36924 |  | 0.0633 |
| VASP | r2scan+rvv10 | 600 | H16S8 | 14.144 | 5 | −121.42467 | 0.048 | 0.0147 |
| VASP | r2scan+rvv10 | 600 | H16S8 | 14.144 | 22 | −121.47370 | −0.056 | 0.0330 |
| VASP | r2scan+rvv10 (spin) | 500 | H16S8 | 15.201 | 6 | −121.22484 |  | 0.0762 |
| VASP | r2scan+rvv10 | 600 | H16S8 | 14.161 | 5 | −121.29077 | 0.044 | 0.0119 |
| VASP | r2scan+rvv10 | 600 | H16S8 | 14.161 | 18 | −121.34295 | −0.082 | 0.0295 |
| VASP | r2scan+rvv10 (spin) | 500 | H32S16 | 16.166 | 4 | −241.89515 |  | 0.0505 |
| VASP | r2scan+rvv10 | 600 | H32S16 | 14.930 | 3 | −242.27470 | 0.011 | 0.0360 |
| VASP | r2scan+rvv10 | 600 | H32S16 | 14.936 | 3 | −242.27851 | −0.006 | 0.0104 |
| VASP | r2scan+rvv10 | 600 | H32S16 | 14.936 | 11 | −242.31478 | −0.061 | 0.0130 |
| VASP | r2scan+rvv10 (spin) | 500 | Re8H1 | 13.350 | 12 | −434.31283 |  | 0.3173 |
| VASP | r2scan+rvv10 | 600 | Re8H1 | 13.187 | 14 | −434.35715 | 0.061 | 0.0054 |
| VASP | r2scan+rvv10 (spin) | 500 | Re8H1 | 13.187 | 31 | −434.25997 |  | 0.2995 |
| VASP | r2scan+rvv10 | 500 | Re8H1 | 13.187 | 31 | −434.25997 |  | 0.2988 |
| VASP | r2scan+rvv10 | 600 | Re8H1 | 13.187 | 56 | −434.33522 | −0.155 | 0.2634 |
| VASP | r2scan+rvv10 | 600 | Re8H1 | 13.212 | 56 | −434.36117 | −0.027 | 0.0090 |
| VASP | r2scan+rvv10 (spin) | 500 | Re6S8H2 | 19.510 | 8 | −400.73077 |  | 0.4825 |
| VASP | r2scan+rvv10 | 600 | Re6S8H2 | 19.050 | 6 | −400.83015 | −0.013 | 0.0073 |
| VASP | r2scan+rvv10 | 600 | Re6S8H2 | 19.050 | 24 | −400.84462 | 0.022 | 0.0157 |
